# A comparison of methods: Na9CaCu9Hg6Pd2Br36 (part 1 of 2)

The nominal charges in Na9CaCu9Hg6Pd2Br36 are Na +1, Ca +2, Cu +1, Hg +2, Pd +2 and Br -1.

VASP's OUTCAR for polymorph F1, relaxed in r2SCAN+D3(BJ)
  FREE ENERGIE OF THE ION-ELECTRON SYSTEM (eV)
  ---------------------------------------------------
  free  energy   TOTEN  =     -1022.50335229 eV
  energy  without entropy=    -1022.50335229  energy(sigma->0) =    -1022.50335229
 Edisp (eV)   -7.92473
  in kB      -1.50227    -1.57359    -1.50658    -0.06933     0.03658    -0.04134
  external pressure =       -1.53 kB  Pullay stress =        0.00 kB
 VOLUME and BASIS-vectors are now :
 -----------------------------------------------------------------------------
  energy-cutoff  :      600.00
  volume of cell :     1703.45
      direct lattice vectors                 reciprocal lattice vectors
    11.906373928 -0.004798728 -0.001490002     0.084005888  0.030841601  0.038601386
    -4.223190552 11.501300381  0.001408256     0.000039897  0.086956594  0.038757796
    -3.681645486 -5.543597913 12.441349462     0.000010056 -0.000006149  0.080377369
  length of vectors
    11.906374989 12.252152907 14.109329103     0.097459020  0.095203034  0.080377370

VASP's OUTCAR for polymorph F1, relaxed in r2SCAN+D4
  FREE ENERGIE OF THE ION-ELECTRON SYSTEM (eV)
  ---------------------------------------------------
  free  energy   TOTEN  =     -1020.06917720 eV
  energy  without entropy=    -1020.06917720  energy(sigma->0) =    -1020.06917720
  Edisp (eV):   -5.36673
  in kB      -2.53439    -2.63495    -2.59388    -0.06147     0.01226    -0.04644
  external pressure =       -2.59 kB  Pullay stress =        0.00 kB
 VOLUME and BASIS-vectors are now :
 -----------------------------------------------------------------------------
  energy-cutoff  :      600.00
  volume of cell :     1738.82
      direct lattice vectors                 reciprocal lattice vectors
    11.982828359 -0.017399447 -0.000786016     0.083499855  0.030709001  0.038311733
    -4.262444692 11.585525931  0.003486837     0.000127906  0.086350080  0.038460825
    -3.698687263 -5.575645935 12.530426773     0.000005202 -0.000022102  0.079797442
  length of vectors
    11.982841017 12.344750221 14.204918521     0.096866183  0.094528237  0.079797445

VASP's OUTCAR for polymorph S7, relaxed in r2SCAN+D3(BJ)
  FREE ENERGIE OF THE ION-ELECTRON SYSTEM (eV)
  ---------------------------------------------------
  free  energy   TOTEN  =     -1022.24813121 eV
  energy  without entropy=    -1022.24813121  energy(sigma->0) =    -1022.24813121
 Edisp (eV)   -7.82369
  in kB      -1.31933    -1.52675    -1.40976    -0.03937    -0.01282     0.00758
  external pressure =       -1.42 kB  Pullay stress =        0.00 kB
 VOLUME and BASIS-vectors are now :
 -----------------------------------------------------------------------------
  energy-cutoff  :      600.00
  volume of cell :     1723.74
      direct lattice vectors                 reciprocal lattice vectors
    11.834526213 -0.008553647 -0.002941079     0.084530776  0.031300111  0.038746124
    -4.293541936 11.593802503  0.001267891     0.000072030  0.086275397  0.038919832
    -3.662335619 -5.666169816 12.567239371     0.000019775 -0.000001379  0.079577112
  length of vectors
    11.834529670 12.363282754 14.263719289     0.098114276  0.094647782  0.079577114

VASP's OUTCAR for polymorph S7, relaxed in r2SCAN+D4
  FREE ENERGIE OF THE ION-ELECTRON SYSTEM (eV)
  ---------------------------------------------------
  free  energy   TOTEN  =     -1019.82293785 eV
  energy  without entropy=    -1019.82293785  energy(sigma->0) =    -1019.82293785
  Edisp (eV):   -5.30772
  in kB      -1.47742    -1.67077    -1.55783    -0.00349    -0.02140     0.01486
  external pressure =       -1.57 kB  Pullay stress =        0.00 kB
 VOLUME and BASIS-vectors are now :
 -----------------------------------------------------------------------------
  energy-cutoff  :      600.00
  volume of cell :     1748.08
      direct lattice vectors                 reciprocal lattice vectors
    11.888940506 -0.015477824 -0.002539304     0.084160617  0.031181501  0.038572168
    -4.320020146 11.656136151  0.003104175     0.000120008  0.085825884  0.038738765
    -3.675438359 -5.691135018 12.620117581     0.000016905 -0.000014837  0.079236797
  length of vectors
    11.888950852 12.430932936 14.323590077     0.097688831  0.094163627  0.079236800

VASP's OUTCAR for polymorph S15, relaxed in r2SCAN+D3(BJ)
  FREE ENERGIE OF THE ION-ELECTRON SYSTEM (eV)
  ---------------------------------------------------
  free  energy   TOTEN  =     -1022.38191977 eV
  energy  without entropy=    -1022.38191977  energy(sigma->0) =    -1022.38191977
 Edisp (eV)   -7.84517
  in kB      -1.13374    -1.18484    -1.17702    -0.04539     0.01900     0.00324
  external pressure =       -1.17 kB  Pullay stress =        0.00 kB
 VOLUME and BASIS-vectors are now :
 -----------------------------------------------------------------------------
  energy-cutoff  :      600.00
  volume of cell :     1720.28
      direct lattice vectors                 reciprocal lattice vectors
    11.983777240 -0.005479401 -0.004040961     0.083473981  0.032264492  0.038804690
    -4.496993469 11.629659960  0.004042734     0.000052312  0.085993871  0.038529412
    -3.601984560 -5.529285217 12.345713103     0.000027305 -0.000017599  0.080999861
  length of vectors
    11.983779174 12.468839456 13.998711362     0.097543360  0.094230909  0.080999867

VASP's OUTCAR for polymorph S15, relaxed in r2SCAN+D4
  FREE ENERGIE OF THE ION-ELECTRON SYSTEM (eV)
  ---------------------------------------------------
  free  energy   TOTEN  =     -1019.95369178 eV
  energy  without entropy=    -1019.95369178  energy(sigma->0) =    -1019.95369178
  Edisp (eV):   -5.31236
  in kB      -1.53673    -1.53176    -1.53203    -0.06174     0.04819    -0.00544
  external pressure =       -1.53 kB  Pullay stress =        0.00 kB
 VOLUME and BASIS-vectors are now :
 -----------------------------------------------------------------------------
  energy-cutoff  :      600.00
  volume of cell :     1748.36
      direct lattice vectors                 reciprocal lattice vectors
    12.038690280 -0.012022638 -0.007118404     0.083120378  0.032078056  0.038607462
    -4.523913865 11.707641923  0.012200649     0.000107937  0.085416112  0.038280596
    -3.618636045 -5.555815514 12.406983925     0.000047583 -0.000065591  0.080584273
  length of vectors
    12.038698388 12.551287779 14.067510902     0.097100644  0.093601965  0.080584313

VASP's OUTCAR for polymorph S15, relaxed in r2SCAN+rVV10
  FREE ENERGIE OF THE ION-ELECTRON SYSTEM (eV)
  ---------------------------------------------------
  free  energy   TOTEN  =      -996.23873792 eV
  energy  without entropy=     -996.23873792  energy(sigma->0) =     -996.23873792
  in kB      -1.33443    -1.45444    -1.36389    -0.03149    -0.00486    -0.01591
  external pressure =       -1.38 kB  Pullay stress =        0.00 kB
 VOLUME and BASIS-vectors are now :
 -----------------------------------------------------------------------------
  energy-cutoff  :      600.00
  volume of cell :     1717.32
      direct lattice vectors                 reciprocal lattice vectors
    11.983925235  0.001345897  0.001037901     0.083438126  0.032295714  0.038795663
    -4.493045206 11.607946175  0.000112543    -0.000013014  0.086142473  0.038555296
    -3.600840768 -5.525442429 12.344047825    -0.000007015 -0.000003501  0.081007090
  length of vectors
    11.983925355 12.447163117 13.995430861     0.097519421  0.094377098  0.081007091

VASP's OUTCAR for polymorph F3, relaxed in r2SCAN+D3(BJ)
  FREE ENERGIE OF THE ION-ELECTRON SYSTEM (eV)
  ---------------------------------------------------
  free  energy   TOTEN  =     -1022.25838161 eV
  energy  without entropy=    -1022.25838161  energy(sigma->0) =    -1022.25838161
 Edisp (eV)   -7.75732
  in kB      -2.23975    -2.29398    -2.15488    -0.00523     0.06922     0.01832
  external pressure =       -2.23 kB  Pullay stress =        0.00 kB
 VOLUME and BASIS-vectors are now :
 -----------------------------------------------------------------------------
  energy-cutoff  :      600.00
  volume of cell :     1739.29
      direct lattice vectors                 reciprocal lattice vectors
    11.901089081 -0.011793042  0.003656903     0.084044608  0.031316017  0.040181486
    -4.336418601 11.652919699 -0.011707497     0.000073085  0.085881892  0.039108273
    -3.871924529 -5.711673873 12.550089805    -0.000024421  0.000070991  0.079705479
  length of vectors
    11.901095486 12.433631845 14.322003076     0.098278893  0.094367164  0.079705514

VASP's OUTCAR for polymorph F3, relaxed in r2SCAN+D4
  FREE ENERGIE OF THE ION-ELECTRON SYSTEM (eV)
  ---------------------------------------------------
  free  energy   TOTEN  =     -1019.88427655 eV
  energy  without entropy=    -1019.88427655  energy(sigma->0) =    -1019.88427655
  Edisp (eV):   -5.31183
  in kB      -1.83977    -1.87188    -1.88034    -0.02846     0.03751     0.00395
  external pressure =       -1.86 kB  Pullay stress =        0.00 kB
 VOLUME and BASIS-vectors are now :
 -----------------------------------------------------------------------------
  energy-cutoff  :      600.00
  volume of cell :     1763.15
      direct lattice vectors                 reciprocal lattice vectors
    11.943365149 -0.005115010  0.002695493     0.083732879  0.031204344  0.039793215
    -4.359363611 11.699301901 -0.001180551     0.000027826  0.085489483  0.038935035
    -3.855933978 -5.746163525 12.619581315    -0.000017882  0.000001332  0.079237074
  length of vectors
    11.943366548 12.485099818 14.392374879     0.097818230  0.093938221  0.079237076

VASP's OUTCAR for polymorph S10, relaxed in r2SCAN+D3(BJ)
  FREE ENERGIE OF THE ION-ELECTRON SYSTEM (eV)
  ---------------------------------------------------
  free  energy   TOTEN  =     -1022.19392547 eV
  energy  without entropy=    -1022.19392547  energy(sigma->0) =    -1022.19392547
 Edisp (eV)   -7.78037
  in kB      -1.44861    -1.58504    -1.52773    -0.05010     0.05377    -0.06299
  external pressure =       -1.52 kB  Pullay stress =        0.00 kB
 VOLUME and BASIS-vectors are now :
 -----------------------------------------------------------------------------
  energy-cutoff  :      600.00
  volume of cell :     1734.20
      direct lattice vectors                 reciprocal lattice vectors
    11.834873716 -0.004912975  0.000498459     0.084507566  0.031760765  0.039451295
    -4.410470095 11.731262173  0.003148982     0.000033730  0.085244442  0.039337056
    -3.665459897 -5.762664642 12.490989970    -0.000003381 -0.000022758  0.080046215
  length of vectors
    11.834874746 12.532947321 14.236176821     0.098522483  0.093883012  0.080046218

VASP's OUTCAR for polymorph S10, relaxed in r2SCAN+D4
  FREE ENERGIE OF THE ION-ELECTRON SYSTEM (eV)
  ---------------------------------------------------
  free  energy   TOTEN  =     -1019.80541466 eV
  energy  without entropy=    -1019.80541466  energy(sigma->0) =    -1019.80541466
  Edisp (eV):   -5.29877
  in kB      -1.08113    -1.23036    -1.30880    -0.03437    -0.01584    -0.01497
  external pressure =       -1.21 kB  Pullay stress =        0.00 kB
 VOLUME and BASIS-vectors are now :
 -----------------------------------------------------------------------------
  energy-cutoff  :      600.00
  volume of cell :     1760.09
      direct lattice vectors                 reciprocal lattice vectors
    11.896387351 -0.001081220 -0.009980638     0.084094993  0.031588681  0.039321375
    -4.429574159 11.782679920  0.007774057     0.000040542  0.084859759  0.039130373
    -3.697464785 -5.789064944 12.558238500     0.000066809 -0.000027427  0.079636029
  length of vectors
    11.896391587 12.587800990 14.314114467     0.098061119  0.093447132  0.079636062

VASP's OUTCAR for polymorph S10, relaxed in r2SCAN+rVV10
  FREE ENERGIE OF THE ION-ELECTRON SYSTEM (eV)
  ---------------------------------------------------
  free  energy   TOTEN  =      -996.03220001 eV
  energy  without entropy=     -996.03220001  energy(sigma->0) =     -996.03220001
  in kB      -0.76307    -0.88271    -0.88425    -0.03853     0.01847    -0.04221
  external pressure =       -0.84 kB  Pullay stress =        0.00 kB
 VOLUME and BASIS-vectors are now :
 -----------------------------------------------------------------------------
  energy-cutoff  :      600.00
  volume of cell :     1731.65
      direct lattice vectors                 reciprocal lattice vectors
    11.828378878 -0.001364541  0.000167524     0.084545546  0.031774718  0.039445152
    -4.401835360 11.714701235 -0.001920416     0.000009292  0.085372765  0.039332915
    -3.667208222 -5.757845532 12.498368454    -0.000001132  0.000012692  0.080015958
  length of vectors
    11.828378958 12.514407027 14.241152177     0.098557100  0.093997805  0.080015959

VASP's OUTCAR for polymorph S6, relaxed in r2SCAN+D3(BJ)
  FREE ENERGIE OF THE ION-ELECTRON SYSTEM (eV)
  ---------------------------------------------------
  free  energy   TOTEN  =     -1022.46992852 eV
  energy  without entropy=    -1022.46992852  energy(sigma->0) =    -1022.46992852
 Edisp (eV)   -7.92506
  in kB      -1.44627    -1.50693    -1.39702    -0.05004    -0.01675    -0.02655
  external pressure =       -1.45 kB  Pullay stress =        0.00 kB
 VOLUME and BASIS-vectors are now :
 -----------------------------------------------------------------------------
  energy-cutoff  :      600.00
  volume of cell :     1703.57
      direct lattice vectors                 reciprocal lattice vectors
    11.890908686 -0.006322864 -0.002642404     0.084123622  0.031952648  0.039461287
    -4.412051273 11.614122168  0.001413383     0.000054428  0.086118021  0.038861310
    -3.673937460 -5.565585993 12.338678613     0.000018009 -0.000003022  0.081049955
  length of vectors
    11.890910661 12.423929820 14.025567861     0.098259598  0.094480251  0.081049957

VASP's OUTCAR for polymorph S6, relaxed in r2SCAN+D4
  FREE ENERGIE OF THE ION-ELECTRON SYSTEM (eV)
  ---------------------------------------------------
  free  energy   TOTEN  =     -1020.01228351 eV
  energy  without entropy=    -1020.01228351  energy(sigma->0) =    -1020.01228351
  Edisp (eV):   -5.39076
  in kB      -0.82466    -0.90639    -0.84579    -0.03767    -0.01237     0.00600
  external pressure =       -0.86 kB  Pullay stress =        0.00 kB
 VOLUME and BASIS-vectors are now :
 -----------------------------------------------------------------------------
  energy-cutoff  :      600.00
  volume of cell :     1722.44
      direct lattice vectors                 reciprocal lattice vectors
    11.913717134 -0.012425616 -0.003279598     0.083980868  0.031826755  0.039286639
    -4.426456070 11.672785434  0.005873222     0.000100013  0.085687827  0.038665262
    -3.678791238 -5.586253894 12.389464347     0.000022183 -0.000032195  0.080705810
  length of vectors
    11.913724065 12.483888321 14.079721742     0.098026367  0.094007532  0.080705819

VASP's OUTCAR for polymorph S57, relaxed in r2SCAN+D3(BJ)
  FREE ENERGIE OF THE ION-ELECTRON SYSTEM (eV)
  ---------------------------------------------------
  free  energy   TOTEN  =     -1022.16731036 eV
  energy  without entropy=    -1022.16731036  energy(sigma->0) =    -1022.16731036
 Edisp (eV)   -7.80282
  in kB      -1.46829    -1.47901    -1.49578    -0.08620     0.00179     0.01589
  external pressure =       -1.48 kB  Pullay stress =        0.00 kB
 VOLUME and BASIS-vectors are now :
 -----------------------------------------------------------------------------
  energy-cutoff  :      600.00
  volume of cell :     1729.60
      direct lattice vectors                 reciprocal lattice vectors
    11.877891571 -0.006926067 -0.002062685     0.084215326  0.031684351  0.039300378
    -4.355518950 11.581154222 -0.003560043     0.000057250  0.086380889  0.039620607
    -3.700393730 -5.767205591 12.579014601     0.000013826  0.000029643  0.079515141
  length of vectors
    11.877893769 12.373103536 14.324286454     0.098186756  0.095033962  0.079515147

VASP's OUTCAR for polymorph S57, relaxed in r2SCAN+D4
  FREE ENERGIE OF THE ION-ELECTRON SYSTEM (eV)
  ---------------------------------------------------
  free  energy   TOTEN  =     -1019.77721239 eV
  energy  without entropy=    -1019.77721239  energy(sigma->0) =    -1019.77721239
  Edisp (eV):   -5.30437
  in kB      -1.80428    -1.81370    -1.82811    -0.09480    -0.01832     0.00638
  external pressure =       -1.82 kB  Pullay stress =        0.00 kB
 VOLUME and BASIS-vectors are now :
 -----------------------------------------------------------------------------
  energy-cutoff  :      600.00
  volume of cell :     1758.70
      direct lattice vectors                 reciprocal lattice vectors
    11.942458086 -0.011031686  0.006323276     0.083743305  0.031527430  0.039044148
    -4.383153919 11.653365759 -0.008730387     0.000058437  0.085863639  0.039431312
    -3.709640980 -5.803415996 12.642724049    -0.000041844  0.000043524  0.079104579
  length of vectors
    11.942464855 12.450423607 14.397206145     0.097628712  0.094484900  0.079104602

VASP's OUTCAR for polymorph S89, relaxed in r2SCAN+D3(BJ)
  FREE ENERGIE OF THE ION-ELECTRON SYSTEM (eV)
  ---------------------------------------------------
  free  energy   TOTEN  =     -1022.20375828 eV
  energy  without entropy=    -1022.20375828  energy(sigma->0) =    -1022.20375828
 Edisp (eV)   -7.81769
  in kB      -1.48754    -1.57495    -1.55392    -0.02569    -0.00583    -0.00782
  external pressure =       -1.54 kB  Pullay stress =        0.00 kB
 VOLUME and BASIS-vectors are now :
 -----------------------------------------------------------------------------
  energy-cutoff  :      600.00
  volume of cell :     1726.74
      direct lattice vectors                 reciprocal lattice vectors
    12.021139363 -0.006197635 -0.001748960     0.083209024  0.031988141  0.039463901
    -4.437515467 11.541628696  0.001167691     0.000050356  0.086658297  0.039028394
    -3.749484514 -5.604169609 12.448285585     0.000011686 -0.000003635  0.080334231
  length of vectors
    12.021141088 12.365303790 14.157159501     0.097490422  0.095041457  0.080334232

VASP's OUTCAR for polymorph S89, relaxed in r2SCAN+D4
  FREE ENERGIE OF THE ION-ELECTRON SYSTEM (eV)
  ---------------------------------------------------
  free  energy   TOTEN  =     -1019.80724161 eV
  energy  without entropy=    -1019.80724161  energy(sigma->0) =    -1019.80724161
  Edisp (eV):   -5.32102
  in kB      -1.72730    -1.74904    -1.76115    -0.05073     0.00954    -0.01254
  external pressure =       -1.75 kB  Pullay stress =        0.00 kB
 VOLUME and BASIS-vectors are now :
 -----------------------------------------------------------------------------
  energy-cutoff  :      600.00
  volume of cell :     1754.21
      direct lattice vectors                 reciprocal lattice vectors
    12.078502391 -0.009844429 -0.006314003     0.082838174  0.031806529  0.039272379
    -4.462158647 11.610160052  0.009120525     0.000090475  0.086135766  0.038778508
    -3.770413522 -5.628899240 12.511844950     0.000041738 -0.000046738  0.079915815
  length of vectors
    12.078508053 12.438117197 14.228379698     0.097036787  0.094462432  0.079915840

VASP's OUTCAR for polymorph S89, relaxed in r2SCAN+rVV10
  FREE ENERGIE OF THE ION-ELECTRON SYSTEM (eV)
  ---------------------------------------------------
  free  energy   TOTEN  =      -996.05789752 eV
  energy  without entropy=     -996.05789752  energy(sigma->0) =     -996.05789752
  in kB      -2.01961    -2.11723    -2.06229    -0.05974     0.01683    -0.02120
  external pressure =       -2.07 kB  Pullay stress =        0.00 kB
 VOLUME and BASIS-vectors are now :
 -----------------------------------------------------------------------------
  energy-cutoff  :      600.00
  volume of cell :     1730.63
      direct lattice vectors                 reciprocal lattice vectors
    12.031990337 -0.001913469 -0.003888307     0.083129572  0.031918415  0.039381491
    -4.433736660 11.536473950  0.008853504     0.000026393  0.086661794  0.039023335
    -3.750809260 -5.612355579 12.466279288     0.000025910 -0.000051591  0.080200965
  length of vectors
    12.031991117 12.359139548 14.176573089     0.097366384  0.095042558  0.080200986

VASP's OUTCAR for polymorph S11, relaxed in r2SCAN+D3(BJ)
  FREE ENERGIE OF THE ION-ELECTRON SYSTEM (eV)
  ---------------------------------------------------
  free  energy   TOTEN  =     -1022.46219582 eV
  energy  without entropy=    -1022.46219577  energy(sigma->0) =    -1022.46219579
 Edisp (eV)   -7.92397
  in kB      -1.55096    -1.65580    -1.57239    -0.04035    -0.02259    -0.01029
  external pressure =       -1.59 kB  Pullay stress =        0.00 kB
 VOLUME and BASIS-vectors are now :
 -----------------------------------------------------------------------------
  energy-cutoff  :      600.00
  volume of cell :     1704.25
      direct lattice vectors                 reciprocal lattice vectors
    11.903605151 -0.004601600 -0.001471793     0.084025200  0.031369461  0.039712856
    -4.342468566 11.630652706  0.000742251     0.000038007  0.085991428  0.038540811
    -3.759509111 -5.516470437 12.311937627     0.000010042 -0.000001434  0.081224408
  length of vectors
    11.903606132 12.414874794 14.005326235     0.098088675  0.094233334  0.081224408

VASP's OUTCAR for polymorph S11, relaxed in r2SCAN+D4
  FREE ENERGIE OF THE ION-ELECTRON SYSTEM (eV)
  ---------------------------------------------------
  free  energy   TOTEN  =     -1020.00706111 eV
  energy  without entropy=    -1020.00706109  energy(sigma->0) =    -1020.00706110
  Edisp (eV):   -5.37953
  in kB      -1.43035    -1.51313    -1.43103    -0.04434    -0.02533    -0.00903
  external pressure =       -1.46 kB  Pullay stress =        0.00 kB
 VOLUME and BASIS-vectors are now :
 -----------------------------------------------------------------------------
  energy-cutoff  :      600.00
  volume of cell :     1727.60
      direct lattice vectors                 reciprocal lattice vectors
    11.944377649 -0.007372011 -0.005836481     0.083759989  0.031212939  0.039551732
    -4.360030942 11.695262114  0.003859198     0.000071520  0.085518719  0.038347603
    -3.775622059 -5.544156078 12.371025170     0.000039495 -0.000011952  0.080840742
  length of vectors
    11.944381350 12.481548005 14.072499860     0.097746217  0.093722970  0.080840752

VASP's OUTCAR for polymorph S11, relaxed in r2SCAN+rVV10
  FREE ENERGIE OF THE ION-ELECTRON SYSTEM (eV)
  ---------------------------------------------------
  free  energy   TOTEN  =      -996.31708149 eV
  energy  without entropy=     -996.31708143  energy(sigma->0) =     -996.31708146
  in kB      -1.41800    -1.43836    -1.47789    -0.05104    -0.01800     0.04249
  external pressure =       -1.44 kB  Pullay stress =        0.00 kB
 VOLUME and BASIS-vectors are now :
 -----------------------------------------------------------------------------
  energy-cutoff  :      600.00
  volume of cell :     1701.52
      direct lattice vectors                 reciprocal lattice vectors
    11.898941529  0.013219276  0.030239755     0.083904597  0.031364198  0.039996847
    -4.349261382 11.608179774  0.021045953    -0.000194085  0.086003134  0.038773885
    -3.783739087 -5.548771267 12.288615246    -0.000206140 -0.000224473  0.081211304
  length of vectors
    11.898987297 12.396223423 14.004128275     0.098099144  0.094339763  0.081211876

VASP's OUTCAR for polymorph S12, relaxed in r2SCAN+D3(BJ)
  FREE ENERGIE OF THE ION-ELECTRON SYSTEM (eV)
  ---------------------------------------------------
  free  energy   TOTEN  =     -1022.41988977 eV
  energy  without entropy=    -1022.41988977  energy(sigma->0) =    -1022.41988977
 Edisp (eV)   -7.92150
  in kB      -1.70415    -1.67394    -1.63137    -0.11096     0.06483    -0.03305
  external pressure =       -1.67 kB  Pullay stress =        0.00 kB
 VOLUME and BASIS-vectors are now :
 -----------------------------------------------------------------------------
  energy-cutoff  :      600.00
  volume of cell :     1703.68
      direct lattice vectors                 reciprocal lattice vectors
    11.974744166 -0.010392056 -0.010533067     0.083570650  0.032160599  0.038254375
    -4.459550482 11.571865874  0.013838729     0.000108639  0.086412608  0.038253021
    -3.535849564 -5.439290891 12.297262651     0.000071459 -0.000069698  0.081308629
  length of vectors
    11.974753308 12.401445956 13.903624932     0.097374303  0.094501028  0.081308690

VASP's OUTCAR for polymorph S12, relaxed in r2SCAN+D4
  FREE ENERGIE OF THE ION-ELECTRON SYSTEM (eV)
  ---------------------------------------------------
  free  energy   TOTEN  =     -1019.96487952 eV
  energy  without entropy=    -1019.96487952  energy(sigma->0) =    -1019.96487952
  Edisp (eV):   -5.37115
  in kB      -1.21872    -1.28767    -1.14710    -0.04095     0.00624     0.04299
  external pressure =       -1.22 kB  Pullay stress =        0.00 kB
 VOLUME and BASIS-vectors are now :
 -----------------------------------------------------------------------------
  energy-cutoff  :      600.00
  volume of cell :     1728.60
      direct lattice vectors                 reciprocal lattice vectors
    12.007990930 -0.022596962 -0.020228490     0.083402161  0.031967397  0.038066376
    -4.483661886 11.652501904  0.038010778     0.000225277  0.085781521  0.037903327
    -3.550057361 -5.449653079 12.354569322     0.000135864 -0.000211579  0.080887424
  length of vectors
    12.008029230 12.485410260 13.961984425     0.097092141  0.093782633  0.080887815

VASP's OUTCAR for polymorph S12, relaxed in r2SCAN+rVV10
  FREE ENERGIE OF THE ION-ELECTRON SYSTEM (eV)
  ---------------------------------------------------
  free  energy   TOTEN  =      -996.27642593 eV
  energy  without entropy=     -996.26636996  energy(sigma->0) =     -996.27139794
  in kB      -1.68679    -1.58900    -1.61224    -0.08844    -0.00279    -0.03015
  external pressure =       -1.63 kB  Pullay stress =        0.00 kB
 VOLUME and BASIS-vectors are now :
 -----------------------------------------------------------------------------
  energy-cutoff  :      600.00
  volume of cell :     1703.17
      direct lattice vectors                 reciprocal lattice vectors
    11.987726493 -0.004278182  0.000563924     0.083428321  0.032127602  0.038216066
    -4.450241515 11.550038724  0.005262950     0.000029092  0.086573528  0.038356533
    -3.536109470 -5.448277838 12.299847500    -0.000003837 -0.000038517  0.081283657
  length of vectors
    11.987727270 12.377724822 13.909494962     0.097226207  0.094690021  0.081283666
